# Thermal expansion and heat capacity: Li20Zr2Ti, polymorph S6

Li20Zr2Ti is treated as an alloy, with no charges.

Thermal expansion and heat capacity of polymorph S6, from harmonic phonons in the learned potential
| At 300 K | Value | Error bar | The bar covers |
| --- | --- | --- | --- |
| Volume expansion, first order (10⁻⁶/K) | 54.6 | ±258.0 | supercell, mesh and strain; the two theories |
| Grüneisen parameter, αBV/Cv | 0.56 | ±2.63 | supercell, mesh and strain; the two theories |
| Cp (J/(K mol of atoms)) | 22.94 | ±2.08 | supercell, mesh and strain; the expansion's bar |
| Vibrational entropy (J/(K mol of atoms)) | 27.61 | ±0.01 | supercell, mesh and strain |
| Static bulk modulus (GPa) | 18.8 | ±0.1 | supercell, mesh and strain |
| Cp (J/(g K)) | 1.429 | ±0.130 | supercell, mesh and strain; the expansion's bar |
| Debye temperature of the hot limit, from the mean square frequency (K) | 416 | not calculated | nothing |

Linear expansion of S6 at 300 K, to first order (10⁻⁶/K)
| Run | Along a | Along b | Along c | Least principal value | Middle | Greatest |
| --- | --- | --- | --- | --- | --- | --- |
| Main | 20.8 | 20.6 | 13.1 | 13.1 | 20.6 | 20.9 |
| Repeated with other settings | 21.0 | 20.8 | 13.4 | 13.4 | 20.8 | 21.4 |

Against temperature
| T (K) | Volume expansion, first order (10⁻⁶/K) | Volume expansion, quasi-harmonic over volume (10⁻⁶/K) | Cp, first order (J/(g K)) | Bulk modulus, quasi-harmonic over volume (GPa) |
| --- | --- | --- | --- | --- |
| 100 | 24.0 | 63.4 | 0.781 | 13.2 |
| 200 | 47.1 | 174.6 | 1.275 | 10.4 |
| 300 | 54.6 | none | 1.429 | none |
| 400 | 57.7 | none | 1.494 | none |
| 600 | 60.0 | none | 1.550 | none |
| 900 | 61.0 | none | 1.588 | none |

Sources of the error bar on the first-order volume expansion of S6, added in quadrature
| Source | Arithmetic | Change (10⁻⁶/K) |
| --- | --- | --- |
| supercell, mesh and strain | 55.60 − 54.62 | 0.98 |
| the two theories | (266.78 − 51.78) × 300/250 | 258.00 |

Limits and warnings
No bar covers anharmonicity beyond the quasi-harmonic level or the functional's error.
Even at 100 K the two routes give 24.0 and 63.4 × 10⁻⁶/K for S6, so their difference may be partly numerical.
In S6 40% of the rms force at 600 K isn't harmonic, so its values at that temperature and above are rough.
Values above room temperature assume that the phase survives. The electrons' heat capacity is left out.

Wall time and hardware
The relaxation and the phonons at rest, under strain and at each volume, with their tests, in the learned potential, for S6 (23 atoms in the cell): 366 s on one H100 and 20 CPU cores, both shared with up to five other calculations.
